# Powder patterns and thermal motion: Sr3Y13Al4, polymorph S6

DFT here is VASP in r²SCAN+rVV10.

Sr3Y13Al4 is treated as an alloy, with no charges.

Conventional cell of polymorph S6 at 300 K, from DFT's static cell and the learned potential's expansion by zero-point and thermal motion together
| Space group | a (Å) | b | c | α (°) | β | γ |
| --- | --- | --- | --- | --- | --- | --- |
| P1 | 3.793 | 12.542 | 27.990 | 100.8 | 93.7 | 90.0 |

Its highest X-ray peaks from 2θ = 3.1° to 70°, simulated for a wavelength of 1.5406 Å and lines 0.12° wide, each given by the reflection that adds the most at its top, and how far the learned potential's own cell would shift that
| h k l | d (Å) | 2θ (°) | Peak's height (highest = 100) | Shift in 2θ (°) |
| --- | --- | --- | --- | --- |
| 0 0 1 | 27.437 | 3.22 | 100 | 0.01 |
| 0 2 7 | 3.058 | 29.18 | 44 | 0.15 |
| 0 2 −9 | 2.962 | 30.15 | 34 | 0.08 |
| 0 4 3 | 2.766 | 32.34 | 42 | 0.13 |
| 1 −3 3 | 2.739 | 32.66 | 35 | 0.26 |
| −1 1 7 | 2.674 | 33.48 | 39 | 0.26 |

Mean square displacements in S6 at 300 K, in the learned potential (Å²)
| Al | Sr | Y |
| --- | --- | --- |
| 0.0147 | 0.0229 | 0.0113 |

Limits and warnings
Texture, absorption, anomalous scattering and diffuse scattering are left out.


DFT did not finish relaxing S6, so its peaks' angles, and their shifts in the learned potential's cell, are for a cell that isn't
  at DFT's minimum.